# A search for the first reaction for F1-1: Na4Tl2Zn12Ag3Hg3Au36

Its self-consistent runs, the preliminary ones and those for corrections included. Energies and band edges depend on the program, functional, cutoff and k-points. VASP's pressures are less well converged than its energies
| Program | Functional | Cutoff (eV) | Cell | Å³/atom | k-points | Energy (eV) | Pressure (GPa) | Largest force (eV/Å) |
| --- | --- | --- | --- | --- | --- | --- | --- | --- |
| VASP | r2scan+rvv10 (spin) | 500 | Zn1Au1 | 15.577 | 14 | −58.32017 |  | 0.0000 |
| VASP | r2scan+rvv10 | 600 | Zn1Au1 | 15.433 | 35 | −58.35325 | 0.051 | 0.0000 |
| VASP | r2scan+rvv10 (spin) | 500 | Zn1Au1 | 15.433 | 60 | −58.35395 |  | 0.0000 |
| VASP | r2scan+rvv10 | 500 | Zn1Au1 | 15.433 | 60 | −58.35395 |  | 0.0000 |
| VASP | r2scan+rvv10 | 600 | Zn1Au1 | 15.433 | 140 | −58.36257 | −0.174 | 0.0000 |
| VASP | r2scan+rvv10 (spin) | 500 | Zn4Au12 | 16.820 | 8 | −629.19982 |  | 0.0458 |
| VASP | r2scan+rvv10 | 600 | Zn4Au12 | 16.355 | 12 | −629.49944 | −0.130 | 0.0105 |
| VASP | r2scan+rvv10 (spin) | 500 | Zn4Au12 | 16.355 | 27 | −629.42991 |  | 0.0326 |
| VASP | r2scan+rvv10 | 500 | Zn4Au12 | 16.355 | 27 | −629.42991 |  | 0.0357 |
| VASP | r2scan+rvv10 | 600 | Zn4Au12 | 16.355 | 42 | −629.50328 | 0.212 | 0.0704 |
| VASP | r2scan+rvv10 (spin) | 500 | Tl1Hg3 | 27.363 | 8 | −198.65180 |  | 0.0000 |
| VASP | r2scan+rvv10 | 600 | Tl1Hg3 | 26.381 | 10 | −198.79467 | 0.054 | 0.0000 |
| VASP | r2scan+rvv10 (spin) | 500 | Tl1Hg3 | 26.381 | 19 | −198.78901 |  | 0.0000 |
| VASP | r2scan+rvv10 | 500 | Tl1Hg3 | 26.381 | 19 | −198.78901 |  | 0.0000 |
| VASP | r2scan+rvv10 | 600 | Tl1Hg3 | 26.381 | 56 | −198.81708 | −0.273 | 0.0000 |
| VASP | r2scan+rvv10 (spin) | 500 | Au2Zn1Ag1 | 16.673 | 16 | −126.71312 |  | 0.0466 |
| VASP | r2scan+rvv10 | 600 | Au2Zn1Ag1 | 16.256 | 18 | −126.76081 | −0.077 | 0.0013 |
| VASP | r2scan+rvv10 (spin) | 500 | Au2Zn1Ag1 | 16.256 | 50 | −126.73096 |  | 0.0316 |
| VASP | r2scan+rvv10 | 500 | Au2Zn1Ag1 | 16.256 | 50 | −126.73096 |  | 0.0259 |
| VASP | r2scan+rvv10 | 600 | Au2Zn1Ag1 | 16.256 | 165 | −126.76214 | −0.031 | 0.0093 |
| VASP | r2scan+rvv10 (spin) | 500 | Au8Hg1Na3 | 20.239 | 5 | −457.23284 |  | 0.1447 |
| VASP | r2scan+rvv10 | 600 | Au8Hg1Na3 | 19.809 | 8 | −457.14643 | 0.013 | 0.0211 |
| VASP | r2scan+rvv10 (spin) | 500 | Au8Hg1Na3 | 19.809 | 16 | −457.27569 |  | 0.1457 |
| VASP | r2scan+rvv10 | 500 | Au8Hg1Na3 | 19.809 | 16 | −457.27568 |  | 0.1450 |
| VASP | r2scan+rvv10 | 600 | Au8Hg1Na3 | 19.809 | 28 | −457.25711 | −0.215 | 0.1474 |
| VASP | r2scan+rvv10 (spin) | 500 | Na3Tl1Au8 | 20.520 | 5 | −460.97585 |  | 0.1210 |
| VASP | r2scan+rvv10 | 600 | Na3Tl1Au8 | 20.190 | 8 | −460.97087 | −0.014 | 0.0070 |
| VASP | r2scan+rvv10 (spin) | 500 | Na3Tl1Au8 | 20.190 | 16 | −461.01485 |  | 0.2136 |
| VASP | r2scan+rvv10 | 500 | Na3Tl1Au8 | 20.190 | 16 | −461.01484 |  | 0.2131 |
| VASP | r2scan+rvv10 | 600 | Na3Tl1Au8 | 20.190 | 28 | −460.99208 | −0.276 | 0.2528 |
| VASP | r2scan+rvv10 | 600 | Na3Tl1Au8 | 20.055 | 28 | −461.06790 | 0.045 | 0.0168 |
| VASP | r2scan+rvv10 (spin) | 500 | Na2Au4 | 20.309 | 8 | −206.28670 |  | 0.0000 |
| VASP | r2scan+rvv10 | 600 | Na2Au4 | 19.809 | 8 | −206.32498 | 0.049 | 0.0000 |
| VASP | r2scan+rvv10 (spin) | 500 | Na2Au4 | 19.809 | 16 | −206.42751 |  | 0.0000 |
| VASP | r2scan+rvv10 | 500 | Na2Au4 | 19.809 | 16 | −206.42750 |  | 0.0000 |
| VASP | r2scan+rvv10 | 600 | Na2Au4 | 19.809 | 20 | −206.40251 | −0.011 | 0.0000 |
| VASP | r2scan+rvv10 (spin) | 500 | Au2Tl2 | 24.145 | 20 | −204.35172 |  | 0.1104 |
| VASP | r2scan+rvv10 | 600 | Au2Tl2 | 23.017 | 28 | −204.34654 | 0.014 | 0.0062 |
| VASP | r2scan+rvv10 (spin) | 500 | Au2Tl2 | 23.017 | 84 | −204.21382 |  | 0.1192 |
| VASP | r2scan+rvv10 | 500 | Au2Tl2 | 23.017 | 84 | −204.21381 |  | 0.1165 |
| VASP | r2scan+rvv10 | 600 | Au2Tl2 | 23.017 | 342 | −204.23861 | 0.277 | 0.0859 |
| VASP | r2scan+rvv10 (spin) | 500 | Ta3Au2 | 17.547 | 12 | −251.80914 |  | 0.2391 |
| VASP | r2scan+rvv10 | 600 | Ta3Au2 | 17.354 | 18 | −251.91512 | 0.178 | 0.0177 |
| VASP | r2scan+rvv10 (spin) | 500 | Ta3Au2 | 17.354 | 35 | −251.84693 |  | 0.1255 |
| VASP | r2scan+rvv10 | 500 | Ta3Au2 | 17.354 | 35 | −251.84693 |  | 0.1272 |
| VASP | r2scan+rvv10 | 600 | Ta3Au2 | 17.354 | 65 | −251.88451 | 0.203 | 0.0837 |
| VASP | r2scan+rvv10 (spin) | 500 | Zn1Au2 | 16.460 | 26 | −107.83384 |  | 0.0785 |
| VASP | r2scan+rvv10 | 600 | Zn1Au2 | 16.029 | 40 | −107.86064 | −0.003 | 0.0034 |
| VASP | r2scan+rvv10 (spin) | 500 | Zn1Au2 | 16.029 | 93 | −107.83729 |  | 0.0024 |
| VASP | r2scan+rvv10 | 500 | Zn1Au2 | 16.029 | 93 | −107.83729 |  | 0.0006 |
| VASP | r2scan+rvv10 | 600 | Zn1Au2 | 16.029 | 363 | −107.86484 | 0.148 | 0.0042 |
| VASP | r2scan+rvv10 (spin) | 500 | Tl3Hg8 | 27.312 | 9 | −547.63129 |  | 0.0531 |
| VASP | r2scan+rvv10 | 600 | Tl3Hg8 | 26.096 | 13 | −547.74472 | −0.013 | 0.0055 |
| VASP | r2scan+rvv10 | 600 | Tl3Hg8 | 26.056 | 13 | −547.74489 | 0.073 | 0.0061 |
| VASP | r2scan+rvv10 (spin) | 500 | Tl3Hg8 | 26.056 | 36 | −547.55850 |  | 0.0450 |
| VASP | r2scan+rvv10 | 500 | Tl3Hg8 | 26.056 | 36 | −547.55849 |  | 0.0453 |
| VASP | r2scan+rvv10 | 600 | Tl3Hg8 | 26.056 | 64 | −547.63668 | 0.309 | 0.0265 |
| VASP | r2scan+rvv10 (spin) | 500 | Hg10Tl2 | 27.509 | 8 | −592.47629 |  | 0.0950 |
| VASP | r2scan+rvv10 | 600 | Hg10Tl2 | 25.748 | 12 | −592.23804 | 0.053 | 0.0171 |
| VASP | r2scan+rvv10 | 600 | Hg10Tl2 | 25.415 | 10 | −592.83770 | −0.056 | 0.0096 |
| VASP | r2scan+rvv10 (spin) | 500 | Hg10Tl2 | 25.415 | 24 | −592.24160 |  | 0.0396 |
| VASP | r2scan+rvv10 | 500 | Hg10Tl2 | 25.415 | 24 | −592.24159 |  | 0.0395 |
| VASP | r2scan+rvv10 | 600 | Hg10Tl2 | 25.415 | 36 | −592.29709 | 0.648 | 0.0475 |
| VASP | r2scan+rvv10 | 600 | Hg10Tl2 | 25.792 | 36 | −592.49073 | 0.061 | 0.0046 |
| VASP | r2scan+rvv10 (spin) | 500 | Na1Tl1Au4 | 20.816 | 8 | −254.58607 |  | 0.0845 |
| VASP | r2scan+rvv10 | 600 | Na1Tl1Au4 | 20.453 | 8 | −254.61597 | 0.058 | 0.0092 |
| VASP | r2scan+rvv10 (spin) | 500 | Na1Tl1Au4 | 20.453 | 16 | −254.63112 |  | 0.0478 |
| VASP | r2scan+rvv10 | 500 | Na1Tl1Au4 | 20.453 | 16 | −254.63111 |  | 0.0500 |
| VASP | r2scan+rvv10 | 600 | Na1Tl1Au4 | 20.453 | 20 | −254.65794 | −0.441 | 0.0741 |
| VASP | r2scan+rvv10 (spin) | 500 | Au6Zn4 | 16.246 | 12 | −332.15261 |  | 0.1134 |
| VASP | r2scan+rvv10 | 600 | Au6Zn4 | 15.901 | 18 | −332.60298 | −0.004 | 0.0045 |
| VASP | r2scan+rvv10 (spin) | 500 | Au6Zn4 | 15.901 | 37 | −332.41986 |  | 0.0305 |
| VASP | r2scan+rvv10 | 500 | Au6Zn4 | 15.901 | 37 | −332.41986 |  | 0.0305 |
| VASP | r2scan+rvv10 | 600 | Au6Zn4 | 15.901 | 70 | −332.47657 | 0.058 | 0.0226 |
| VASP | r2scan+rvv10 (spin) | 500 | Zn8Au24 | 16.818 | 6 | −1258.71088 |  | 0.0884 |
| VASP | r2scan+rvv10 | 600 | Zn8Au24 | 16.375 | 6 | −1259.00347 | 0.009 | 0.0092 |
| VASP | r2scan+rvv10 (spin) | 500 | Zn8Au24 | 16.375 | 10 | −1259.09262 |  | 0.0616 |
| VASP | r2scan+rvv10 | 500 | Zn8Au24 | 16.375 | 10 | −1259.09263 |  | 0.0634 |
| VASP | r2scan+rvv10 | 600 | Zn8Au24 | 16.375 | 18 | −1259.03930 | 0.037 | 0.0325 |
| VASP | r2scan+rvv10 (spin) | 500 | Tl2Hg3 | 27.674 | 10 | −251.21065 |  | 0.0053 |
| VASP | r2scan+rvv10 | 600 | Tl2Hg3 | 26.555 | 12 | −251.58825 | 0.006 | 0.0115 |
| VASP | r2scan+rvv10 | 600 | Tl2Hg3 | 26.456 | 14 | −251.49650 | −0.057 | 0.0108 |
| VASP | r2scan+rvv10 (spin) | 500 | Tl2Hg3 | 26.456 | 30 | −251.34203 |  | 0.0753 |
| VASP | r2scan+rvv10 | 500 | Tl2Hg3 | 26.456 | 30 | −251.34203 |  | 0.0760 |
| VASP | r2scan+rvv10 | 600 | Tl2Hg3 | 26.456 | 51 | −251.37121 | 0.158 | 0.0975 |
| VASP | r2scan+rvv10 (spin) | 500 | Au2Tl6 | 27.401 | 11 | −414.38655 |  | 0.1940 |
| VASP | r2scan+rvv10 | 600 | Au2Tl6 | 26.396 | 15 | −414.83175 | −0.023 | 0.0094 |
| VASP | r2scan+rvv10 | 600 | Au2Tl6 | 26.396 | 52 | −414.67992 | 0.277 | 0.0635 |
| VASP | r2scan+rvv10 | 600 | Au2Tl6 | 26.418 | 52 | −414.74492 | −0.029 | 0.0060 |
| VASP | r2scan+rvv10 (spin) | 500 | Au9Zn4 | 16.560 | 8 | −480.63650 |  | 0.0918 |
| VASP | r2scan+rvv10 | 600 | Au9Zn4 | 16.199 | 11 | −480.75786 | −0.014 | 0.0033 |
| VASP | r2scan+rvv10 (spin) | 500 | Au9Zn4 | 16.199 | 28 | −480.82172 |  | 0.0727 |
| VASP | r2scan+rvv10 | 500 | Au9Zn4 | 16.199 | 28 | −480.82172 |  | 0.0620 |
| VASP | r2scan+rvv10 | 600 | Au9Zn4 | 16.199 | 50 | −480.85852 | 0.087 | 0.0769 |
| VASP | r2scan+rvv10 (spin) | 500 | Zn4Ag1Au5 | 16.107 | 9 | −301.63811 |  | 0.0885 |
| VASP | r2scan+rvv10 | 600 | Zn4Ag1Au5 | 15.763 | 12 | −301.88435 | 0.067 | 0.0109 |
| VASP | r2scan+rvv10 (spin) | 500 | Zn4Ag1Au5 | 15.763 | 28 | −301.81610 |  | 0.1101 |
| VASP | r2scan+rvv10 | 500 | Zn4Ag1Au5 | 15.763 | 28 | −301.81610 |  | 0.1099 |
| VASP | r2scan+rvv10 | 600 | Zn4Ag1Au5 | 15.763 | 45 | −301.84330 | −0.216 | 0.0826 |
| VASP | r2scan+rvv10 (spin) | 500 | Tl2Hg4Au2 | 24.692 | 15 | −399.08031 |  | 0.0841 |
| VASP | r2scan+rvv10 | 600 | Tl2Hg4Au2 | 23.742 | 17 | −399.30824 | 0.020 | 0.0079 |
| VASP | r2scan+rvv10 (spin) | 500 | Tl2Hg4Au2 | 23.742 | 44 | −399.11838 |  | 0.0522 |
| VASP | r2scan+rvv10 | 500 | Tl2Hg4Au2 | 23.742 | 44 | −399.11838 |  | 0.0509 |
| VASP | r2scan+rvv10 | 600 | Tl2Hg4Au2 | 23.742 | 84 | −399.15411 | 0.517 | 0.0647 |
